# Excerpts of the magnetic runs: GdTlSnS4 (part 4 of 4)

These runs are our DFT code's, and start from VASP's structure. Unless another functional is named they are based on r²SCAN, with a Hubbard U where the polymorph has one.

The nominal charges in GdTlSnS4 are Gd +3, Tl +1, Sn +4 and S -2.

Peaks in that Monte Carlo, polymorph S6
spins  peak of m's variance (K)  maximum of smoothed C (K)  its height (k_B a spin)
320    0.52                      9.13                       1.64
1024   3.49                      9.13                       1.91
4224   2.72                      9.8                        1.78
peak of m's variance for 8 sets of couplings drawn from the fit's errors, each cooled through half as many temperatures, 320 spins (K): 1.97, 4.59, 5.36, 3.52, 3.66, 8.34, 4.34, 6.33
their standard deviation (K): 1.94
m at the lowest temperature (0.436 K), from the smallest cell to the largest: 0.937, 0.949, 0.960
the largest cell's strongest wavevector at the 27 temperatures below the peak: 0 0.5 0 at 24; 0 0.333 0 at 3
its highest m there: 0.960
m stays large well above the peak of its variance, so that peak may lie below the temperature at which the order is lost

The lowest order after its own relaxation in r²SCAN+U+D4, polymorph S6
state         atoms  volume (Å³ an atom)  space group  E (eV)         gap (eV)  moments (μB)
lowest order  56     24.785               Pm           -243804.97789  1.287     Gd +7.03,+7.03,-7.03,-7.03,+7.03,+7.03,-7.03,-7.02



Our DFT code, the lowest of the runs with spin–orbit coupling, polymorph S6. Fully relativistic potentials give this energy a zero of its own
Magnetization: |M| = 0.0002 μB,  M = (+0.0001, -0.0000, -0.0002) μB
E sigma→0 (E₀):  -243291.623143 eV
--- Hubbard shell moments (per corrected site; Tr N in electrons; μ in μ_B) ---
  shell 0 (Gd): Tr N=7.0288  μ_S=(+1.1365, +0.0576, +6.8446)  μ_L=(+0.0024, +0.0001, +0.0143)  μ=(+1.1389, +0.0577, +6.8588)
  shell 1 (Gd): Tr N=7.0290  μ_S=(+1.1364, +0.0576, +6.8444)  μ_L=(+0.0024, +0.0001, +0.0142)  μ=(+1.1388, +0.0577, +6.8586)
  shell 2 (Gd): Tr N=7.0292  μ_S=(-1.1364, -0.0576, -6.8443)  μ_L=(-0.0025, -0.0001, -0.0145)  μ=(-1.1389, -0.0577, -6.8588)
  shell 3 (Gd): Tr N=7.0287  μ_S=(-1.1365, -0.0576, -6.8450)  μ_L=(-0.0023, -0.0001, -0.0145)  μ=(-1.1388, -0.0577, -6.8595)
  shell 4 (Gd): Tr N=7.0291  μ_S=(+1.1364, +0.0576, +6.8442)  μ_L=(+0.0024, +0.0001, +0.0142)  μ=(+1.1389, +0.0577, +6.8585)
  (the other shells' lines are left out)



Our DFT code, high-frequency dielectric tensor by linear response in HSE06, polymorph S6, and the hybrid's share of exact exchange
  6.574    0.000    0.032
  0.000    6.337   -0.000
  0.032   -0.000    7.124
3 / trace = 3 / 20.034 = 0.15
Our DFT code warned that the k-mesh looks too coarse for this response.

On the structure relaxed in r2SCAN+EpsX+D4, polymorph S6 (56 atoms, Pm, 24.63 Å³ an atom). The gaps are between the points of a coarse k-mesh, and so are upper limits
method and order                E (eV)         gap (eV)  net moment (μB)  moments (μB)
r2SCAN+EpsX+D4, lowest order    -243779.67136  2.085     0.0              Gd +7.02,+7.01,-7.02,-7.02,+7.01,+7.02,-7.02,-7.01
r2SCAN+EpsX+D4, parallel spins  -243779.642    2.072     56.0             Gd +7.01,+7.01,+7.01,+7.01,+7.01,+7.01,+7.01,+7.01
HSE06+D4, lowest order          -243447.69283  1.757     0.0              Gd +7.00,+7.00,-7.00,-7.00,+7.00,+7.00,-7.00,-7.00

The lowest order's own cell after that relaxation, and its moments over 0.3 μB, polymorph S6
a =  -0.0003  -3.8363   0.0001  (Å; length 3.836)
b = -16.1430  -0.0011  -0.0041  (Å; length 16.143)
c =   0.1588   0.0006 -22.2716  (Å; length 22.272)
element  fractional position   moment (μB)
Gd       0.4998 0.5980 0.7835  +7.02
Gd       0.4996 0.8972 0.5336  +7.01
Gd       0.4996 0.8336 0.8642  -7.02
Gd       0.4997 0.6620 0.6125  -7.02
Gd       0.4996 0.5989 0.2820  +7.01
Gd       0.4995 0.9013 0.0345  +7.02
Gd       0.4995 0.8309 0.3638  -7.02
Gd       0.4996 0.6687 0.1139  -7.01

Starting structure, polymorph S7, from a relaxation in r²SCAN+rVV10 that didn't meet its tolerances
atoms  volume (Å³ an atom)
56     24.396

Our DFT code, linear response in r²SCAN+U, polymorph S7, in a first state, with U in = Gd 4.0 eV, cell repeated 1×1×1
Crystal: 56 atoms, lattice volume = 1366.193 Å³
Gd (atom 40 and its equivalents): n₀ = 7.0314, χ₀ = -0.0122 eV⁻¹, χ = -0.0118 eV⁻¹, U = 2.545 eV
Gd (atom 41 and its equivalents): n₀ = 7.0319, χ₀ = -0.0123 eV⁻¹, χ = -0.0119 eV⁻¹, U = 2.536 eV
Gd (atom 42 and its equivalents): n₀ = 7.0319, χ₀ = -0.0123 eV⁻¹, χ = -0.0119 eV⁻¹, U = 2.593 eV
Gd (atom 43 and its equivalents): n₀ = 7.0319, χ₀ = -0.0122 eV⁻¹, χ = -0.0119 eV⁻¹, U = 2.592 eV
Gd (atom 44 and its equivalents): n₀ = 7.0322, χ₀ = -0.0123 eV⁻¹, χ = -0.0119 eV⁻¹, U = 2.587 eV
Gd (atom 45 and its equivalents): n₀ = 7.0323, χ₀ = -0.0124 eV⁻¹, χ = -0.0120 eV⁻¹, U = 2.602 eV
Gd (atom 46 and its equivalents): n₀ = 7.0313, χ₀ = -0.0121 eV⁻¹, χ = -0.0117 eV⁻¹, U = 2.515 eV
Gd (atom 47 and its equivalents): n₀ = 7.0315, χ₀ = -0.0122 eV⁻¹, χ = -0.0118 eV⁻¹, U = 2.531 eV

Mean energy of the shell's filled levels (eV), polymorph S7, and the U at which r²SCAN+U meets HSE06: U in + (HSE06 − at U in) / (at U in + 1 − at U in)
element  measured from                      HSE06   at U in  at U in + 1  U (eV)
Gd       the mean of the filled S p levels  -4.057  -4.158   -4.695       3.81

Our DFT code, linear response in r²SCAN+U, polymorph S7, in the lowest state of the search below, with U in = Gd 3.81 eV, cell repeated 1×1×1
Crystal: 56 atoms, lattice volume = 1366.193 Å³
Gd (atom 40 and its equivalents): n₀ = 7.0324, χ₀ = -0.0127 eV⁻¹, χ = -0.0123 eV⁻¹, U = 2.642 eV
Gd (atom 41 and its equivalents): n₀ = 7.0329, χ₀ = -0.0128 eV⁻¹, χ = -0.0124 eV⁻¹, U = 2.634 eV
Gd (atom 42 and its equivalents): n₀ = 7.0330, χ₀ = -0.0129 eV⁻¹, χ = -0.0125 eV⁻¹, U = 2.676 eV
Gd (atom 43 and its equivalents): n₀ = 7.0330, χ₀ = -0.0128 eV⁻¹, χ = -0.0124 eV⁻¹, U = 2.676 eV
Gd (atom 44 and its equivalents): n₀ = 7.0332, χ₀ = -0.0129 eV⁻¹, χ = -0.0125 eV⁻¹, U = 2.680 eV
Gd (atom 45 and its equivalents): n₀ = 7.0333, χ₀ = -0.0130 eV⁻¹, χ = -0.0125 eV⁻¹, U = 2.695 eV
Gd (atom 46 and its equivalents): n₀ = 7.0323, χ₀ = -0.0126 eV⁻¹, χ = -0.0122 eV⁻¹, U = 2.599 eV
Gd (atom 47 and its equivalents): n₀ = 7.0326, χ₀ = -0.0127 eV⁻¹, χ = -0.0123 eV⁻¹, U = 2.613 eV

Mean energy of the shell's filled levels (eV), polymorph S7, and the U at which r²SCAN+U meets HSE06: U in + (HSE06 − at U in) / (at U in + 1 − at U in)
element  measured from                      HSE06   at U in  at U in + 1  U (eV)
Gd       the mean of the filled S p levels  -4.057  -4.057   -4.594       3.81

U by element, polymorph S7. The U used comes from the state before the last search, as the mean over that element's sites, and the last column is how far it moves when recalculated in that search's lowest state
element  U used (eV)  from              change (eV)
Gd       3.81         matched to HSE06  0.0

Occupation-matrix control in r²SCAN+U, polymorph S7, Gd with 7 electrons: 1 of 1 starts converged (its two orbital bases give 1 distinct high-spin filling), and the lowest 1 are listed
start                                              above lowest (eV an ion)  gap (eV)  moments (μB)
↑ x3 y3 z3 x(y2-z2) y(z2-x2) z(x2-y2) xyz, ↓ none  0.0000                    1.27      Gd |m| 7.01 to 7.02

Our DFT code, U-ramping in r²SCAN+U, polymorph S7 (some columns)
ramp step   1: up U = 0.0000 eV  F+E_penalty+E_count = -243797.98948791 eV  (n_scf = 28, accepted)
ramp step   2: up U = 0.2500 eV  F+E_penalty+E_count = -243797.91334801 eV  (n_scf = 9, accepted)
ramp step   3: up U = 0.5000 eV  F+E_penalty+E_count = -243797.84071285 eV  (n_scf = 9, accepted)
ramp step   4: up U = 1.0000 eV  F+E_penalty+E_count = -243797.70512488 eV  (n_scf = 10, accepted)
ramp step   5: up U = 1.5000 eV  F+E_penalty+E_count = -243797.58118516 eV  (n_scf = 10, accepted)
ramp step   6: up U = 2.2500 eV  F+E_penalty+E_count = -243797.41420986 eV  (n_scf = 11, accepted)
ramp step   7: up U = 3.0000 eV  F+E_penalty+E_count = -243797.26658928 eV  (n_scf = 10, accepted)
ramp step   8: up U = 3.7500 eV  F+E_penalty+E_count = -243797.13519004 eV  (n_scf = 10, accepted)
ramp step   9: up U = 3.8100 eV  F+E_penalty+E_count = -243797.12529914 eV  (n_scf = 8, accepted)

The routes to the ground state at that U, polymorph S7. Each is named for its start, which the run is free to leave. The fillings tried have the nominal charge's count of electrons, or one within an electron of it. Where none of them beat the state that the search began with, an element's lowest filling is that state's
route                          E (eV)        gap (eV)  moments (μB)
lowest of all                  -243797.1253  1.269     Gd +7.01,+7.01,+7.01,+7.01,+7.01,+7.01,+7.02,+7.02
each element's lowest filling  -243797.1253  1.269     Gd +7.01,+7.01,+7.01,+7.01,+7.01,+7.01,+7.02,+7.02
Our code's search              -243797.1253  1.269     Gd +7.01,+7.01,+7.01,+7.01,+7.01,+7.01,+7.02,+7.02
U-ramping                      -243797.1253  1.269     Gd +7.01,+7.01,+7.01,+7.01,+7.01,+7.01,+7.02,+7.02

The state that goes on, after relaxation of the cell and atoms in r²SCAN+U+D4, polymorph S7
state      atoms  volume (Å³ an atom)  space group  E (eV)         gap (eV)  moments (μB)
filling 1  56     24.865               P1           -243805.01128  1.259     Gd +7.02,+7.02,+7.01,+7.02,+7.02,+7.02,+7.02,+7.02

The primitive cell to which the supercells and wavevectors below refer, and its spins, polymorph S7
a =   3.8210   0.0002   0.0008  (Å; length 3.821)
b =  -0.0012  11.2768  -0.0032  (Å; length 11.277)
c =  -0.1443  -0.4461  32.3157  (Å; length 32.319)
element  fractional position   moment (μB)
Gd       0.9996 0.4049 0.9247  +7.02
Gd       0.0229 0.9374 0.5754  +7.02
Gd       0.0239 0.2721 0.5409  +7.01
Gd       0.0012 0.7417 0.9605  +7.02
Gd       0.0191 0.4315 0.4248  +7.02
Gd       0.0053 0.9120 0.0758  +7.02
Gd       0.0040 0.2478 0.0418  +7.02
Gd       0.0199 0.7719 0.4576  +7.02

Collinear spin orders in r²SCAN+U, polymorph S7: the lowest 14 of 32, each against parallel spins in its own supercell (rows of the matrix on the primitive cell)
supercell    spins             above parallel (meV a primitive cell)  gap (eV)
100/010/001  uudduudd          -32.710                                1.26
100/010/001  ududdudu          -32.683                                1.28
100/011/002  duuuuuddudddduuu  -26.000                                1.29
100/010/001  uuuddudu          -24.243                                1.28
100/011/002  dduududuuuddudud  -23.463                                1.30
100/010/001  uudddduu          -22.330                                1.28
100/010/001  udududud          -22.316                                1.30
101/010/002  dduudddduuuduuuu  -20.734                                1.30
101/010/002  udddduudduuuuudu  -20.204                                1.29
100/011/002  udduudddduudduuu  -19.204                                1.30
101/011/002  udududuududududd  -19.070                                1.30
101/011/002  dduududduudduduu  -18.933                                1.30
100/010/001  uddududu          -18.614                                1.29
100/010/001  uuuuuudd          -18.612                                1.28

The order that is called the lowest from here on, polymorph S7
uudduudd in 100/010/001
By total energy a primitive cell, a run in another supercell lies below it, because the two supercells' parallel starts differ by more than its lead over that run. That can come from their k-meshes, or from a parallel start trapped in a higher state, which would flatter its supercell's orders, so this order may not be the lowest.

Heisenberg fit, E = −Σ J s·s′ over pairs of unit spins within 13.0 Å, polymorph S7: 32 orders, rms energy 17.739 meV, rms miss of an order that is left out 1.510 meV
pair   distance (Å)  pairs a cell  J (meV)         error (meV)
Gd–Gd  3.82–3.97     12            0.362           0.040
Gd–Gd  4.17–4.22     4             0.539           0.124
Gd–Gd  5.49–5.69     15            -0.942          0.073
Gd–Gd  5.69–5.69     1             0.067           0.232
Gd–Gd  6.19–6.28     4             -0.258          0.149
Gd–Gd  7.28–7.47     12            -0.021          0.030
Gd–Gd  7.53–7.64     12            -0.293          0.092
Gd–Gd  8.37–8.49     16            -0.043          0.024
Gd–Gd  8.60–8.73     16            -0.335          0.041
Gd–Gd  9.84–9.90     8             not determined
Gd–Gd  10.12–10.20   4             not determined
Gd–Gd  10.66–10.84   20            0.072           0.027
Gd–Gd  10.87–10.90   4             0.007           0.046
Gd–Gd  11.28–11.46   16            -0.025          0.026
Gd–Gd  11.91–11.91   16            0.017           0.014
Gd–Gd  12.12–12.22   16            not determined
Gd–Gd  12.39–12.58   5             not determined
Gd–Gd  12.64–12.75   10            0.039           0.040
Gd–Gd  12.86–12.93   2             not determined

Our DFT code, HSE06, polymorph S7, the lowest order, run in supercell 100/010/001
Crystal: 56 atoms, lattice volume = 1392.436 Å³
Magnetization: 0.0000 μB (276.0000 up, 276.0000 down)
Absolute magnetization: 57.4015 μB (∫|ρ↑−ρ↓|, with the PAW one-centre terms)
E sigma→0 (E₀):  -243429.262938 eV

Our DFT code, HSE06, polymorph S7, a rival (ududdudu in 100/010/001), run in supercell 100/010/001
Crystal: 56 atoms, lattice volume = 1392.436 Å³
Magnetization: 0.0000 μB (276.0000 up, 276.0000 down)
Absolute magnetization: 57.4032 μB (∫|ρ↑−ρ↓|, with the PAW one-centre terms)
E sigma→0 (E₀):  -243429.262927 eV

That rival above the lowest order, polymorph S7. It is the closest among the orders that fit one supercell with the lowest, kept their moments before the hybrid and differ from it in the fitted pairs' alignments. The hybrid's difference is rounded to a hundredth of a meV
functional  meV a primitive cell
r²SCAN+U    0.027
HSE06       0.010

Classical Monte Carlo on the fitted couplings, without anisotropy, polymorph S7. Those that aren't determined keep the damped fit's own values. The order parameter m is the root of the spins' share in their strongest wavevector, and the other columns are the largest cell's. χ is from the net moment's mean square with nothing subtracted, so in a cell with a net moment it grows with the cell
T (K)  m, 640 spins  m, 1536 spins  m, 2816 spins  C (k_B a spin)  χ (μB/T a spin)  net moment / saturation  wavevector
2.83   0.865         0.877          0.879          1.10            0.282            0.005                    0 0 0.5
3.76   0.823         0.834          0.828          1.04            0.255            0.005                    0 0 0.5
4.99   0.735         0.766          0.771          1.05            0.294            0.006                    0 0 0.5
6.17   0.692         0.693          0.691          1.46            0.298            0.007                    0 0 0.5
8.19   0.484         0.505          0.494          1.79            0.322            0.009                    0 0 0.5
10.1   0.323         0.256          0.227          1.37            0.339            0.010                    0 0 0.5
13.4   0.217         0.151          0.119          0.45            0.385            0.012                    0 0.125 0
17.8   0.202         0.136          0.104          0.23            0.291            0.012                    0 0.125 0.5
22     0.198         0.134          0.101          0.20            0.276            0.013                    0 0.125 0.5

Peaks in that Monte Carlo, polymorph S7
spins  peak of m's variance (K)  maximum of smoothed C (K)  its height (k_B a spin)
640    7.67                      8.19                       1.55
1536   8.78                      8.19                       1.71
2816   9.0                       8.19                       1.79
peak of m's variance for 8 sets of couplings drawn from the fit's errors, each cooled through half as many temperatures, 640 spins (K): 5.37, 8.26, 8.09, 8.72, 2.12, 6.17, 8.31, 4.96
their standard deviation (K): 2.29
m at the lowest temperature (0.688 K), from the smallest cell to the largest: 0.968, 0.971, 0.971
the largest cell's strongest wavevector at the 39 temperatures below the peak: 0 0 0.5 at 39
its highest m there: 0.971

The lowest order after its own relaxation in r²SCAN+U+D4, polymorph S7
state         atoms  volume (Å³ an atom)  space group  E (eV)         gap (eV)  moments (μB)
lowest order  56     24.865               P1           -243805.04412  1.264     Gd +7.03,+7.03,-7.02,-7.03,+7.03,+7.03,-7.03,-7.03



Our DFT code, the lowest of the runs with spin–orbit coupling, polymorph S7. Fully relativistic potentials give this energy a zero of its own
Magnetization: |M| = 0.0003 μB,  M = (+0.0000, -0.0003, -0.0002) μB
E sigma→0 (E₀):  -243291.702905 eV
--- Hubbard shell moments (per corrected site; Tr N in electrons; μ in μ_B) ---
  shell 0 (Gd): Tr N=7.0310  μ_S=(-0.0000, +6.9362, -0.0000)  μ_L=(-0.0000, +0.0148, -0.0000)  μ=(-0.0000, +6.9510, -0.0000)
  shell 1 (Gd): Tr N=7.0312  μ_S=(-0.0000, +6.9359, +0.0000)  μ_L=(-0.0000, +0.0149, +0.0001)  μ=(-0.0000, +6.9508, +0.0001)
  shell 2 (Gd): Tr N=7.0318  μ_S=(-0.0000, -6.9355, +0.0000)  μ_L=(-0.0000, -0.0152, +0.0001)  μ=(-0.0000, -6.9507, +0.0001)
  shell 3 (Gd): Tr N=7.0318  μ_S=(-0.0000, -6.9353, -0.0000)  μ_L=(-0.0000, -0.0152, -0.0001)  μ=(-0.0000, -6.9505, -0.0001)
  shell 4 (Gd): Tr N=7.0315  μ_S=(-0.0000, +6.9356, -0.0000)  μ_L=(-0.0000, +0.0148, -0.0001)  μ=(-0.0000, +6.9504, -0.0001)
  (the other shells' lines are left out)



Our DFT code, high-frequency dielectric response in HSE06, polymorph S7
The run left the spins that it started with, so it sets no share of exact exchange, and the final method is HSE06+D4.

On the structure relaxed in HSE06+D4, polymorph S7 (56 atoms, P1, 24.449 Å³ an atom). The gaps are between the points of a coarse k-mesh, and so are upper limits
method and order          E (eV)         gap (eV)  net moment (μB)  moments (μB)
HSE06+D4, lowest order    -243447.60921  1.755     0.0              Gd +7.00,+7.00,-7.00,-7.00,+7.00,+7.00,-7.00,-7.00
HSE06+D4, parallel spins  -243447.58989  1.75      56.0             Gd +6.99,+6.99,+6.99,+6.99,+6.99,+6.99,+7.00,+7.00

The lowest order's own cell after that relaxation, and its moments over 0.3 μB, polymorph S7
a =   3.8221   0.0001  -0.0018  (Å; length 3.822)
b =  -0.0015  11.2008   0.0262  (Å; length 11.201)
c =  -0.1660  -0.3590  31.9800  (Å; length 31.982)
element  fractional position   moment (μB)
Gd       0.9972 0.4061 0.9250  +7.00
Gd       0.0240 0.9360 0.5751  +7.00
Gd       0.0260 0.2702 0.5416  -7.00
Gd       0.9990 0.7405 0.9602  -7.00
Gd       0.0194 0.4319 0.4256  +7.00
Gd       0.0043 0.9101 0.0752  +7.00
Gd       0.0027 0.2444 0.0415  -7.00
Gd       0.0204 0.7711 0.4574  -7.00

Starting structure, polymorph S8, from a relaxation in r²SCAN+rVV10 that didn't meet its tolerances
atoms  volume (Å³ an atom)
56     24.221

Our DFT code, linear response in r²SCAN+U, polymorph S8, in a first state, with U in = Gd 4.0 eV, cell repeated 1×1×1
Crystal: 56 atoms, lattice volume = 1356.357 Å³
Gd (atom 40 and its equivalents): n₀ = 7.0318, χ₀ = -0.0122 eV⁻¹, χ = -0.0118 eV⁻¹, U = 2.528 eV
Gd (atom 41 and its equivalents): n₀ = 7.0316, χ₀ = -0.0122 eV⁻¹, χ = -0.0118 eV⁻¹, U = 2.513 eV
Gd (atom 42 and its equivalents): n₀ = 7.0313, χ₀ = -0.0121 eV⁻¹, χ = -0.0117 eV⁻¹, U = 2.525 eV
Gd (atom 43 and its equivalents): n₀ = 7.0316, χ₀ = -0.0122 eV⁻¹, χ = -0.0119 eV⁻¹, U = 2.534 eV
Gd (atom 44 and its equivalents): n₀ = 7.0318, χ₀ = -0.0122 eV⁻¹, χ = -0.0118 eV⁻¹, U = 2.549 eV
Gd (atom 45 and its equivalents): n₀ = 7.0315, χ₀ = -0.0123 eV⁻¹, χ = -0.0119 eV⁻¹, U = 2.533 eV
Gd (atom 46 and its equivalents): n₀ = 7.0322, χ₀ = -0.0124 eV⁻¹, χ = -0.0120 eV⁻¹, U = 2.610 eV
Gd (atom 47 and its equivalents): n₀ = 7.0315, χ₀ = -0.0121 eV⁻¹, χ = -0.0118 eV⁻¹, U = 2.515 eV

Mean energy of the shell's filled levels (eV), polymorph S8, and the U at which r²SCAN+U meets HSE06: U in + (HSE06 − at U in) / (at U in + 1 − at U in)
element  measured from                      HSE06   at U in  at U in + 1  U (eV)
Gd       the mean of the filled S p levels  -4.101  -4.185   -4.721       3.84

Our DFT code, linear response in r²SCAN+U, polymorph S8, in the lowest state of the search below, with U in = Gd 3.84 eV, cell repeated 1×1×1
Crystal: 56 atoms, lattice volume = 1356.357 Å³
Gd (atom 40 and its equivalents): n₀ = 7.0327, χ₀ = -0.0127 eV⁻¹, χ = -0.0123 eV⁻¹, U = 2.609 eV
Gd (atom 41 and its equivalents): n₀ = 7.0325, χ₀ = -0.0126 eV⁻¹, χ = -0.0122 eV⁻¹, U = 2.595 eV
Gd (atom 42 and its equivalents): n₀ = 7.0321, χ₀ = -0.0125 eV⁻¹, χ = -0.0121 eV⁻¹, U = 2.596 eV
Gd (atom 43 and its equivalents): n₀ = 7.0325, χ₀ = -0.0127 eV⁻¹, χ = -0.0123 eV⁻¹, U = 2.606 eV
Gd (atom 44 and its equivalents): n₀ = 7.0327, χ₀ = -0.0127 eV⁻¹, χ = -0.0123 eV⁻¹, U = 2.615 eV
Gd (atom 45 and its equivalents): n₀ = 7.0589, χ₀ = -0.0334 eV⁻¹, χ = -0.0287 eV⁻¹, U = 4.861 eV
Gd (atom 46 and its equivalents): n₀ = 7.0330, χ₀ = -0.0129 eV⁻¹, χ = -0.0124 eV⁻¹, U = 2.678 eV
Gd (atom 47 and its equivalents): n₀ = 7.0323, χ₀ = -0.0126 eV⁻¹, χ = -0.0122 eV⁻¹, U = 2.588 eV

Mean energy of the shell's filled levels (eV), polymorph S8, and the U at which r²SCAN+U meets HSE06: U in + (HSE06 − at U in) / (at U in + 1 − at U in)
element  measured from                      HSE06   at U in  at U in + 1  U (eV)
Gd       the mean of the filled S p levels  -4.101  -4.098   -4.636       3.85

U by element, polymorph S8. The U used comes from the state before the last search, as the mean over that element's sites, and the last column is how far it moves when recalculated in that search's lowest state
element  U used (eV)  from              change (eV)
Gd       3.84         matched to HSE06  0.01

Occupation-matrix control in r²SCAN+U, polymorph S8, Gd with 7 electrons: 1 of 1 starts converged (its two orbital bases give 1 distinct high-spin filling), and the lowest 1 are listed
start                                              above lowest (eV an ion)  gap (eV)  moments (μB)
↑ x3 y3 z3 x(y2-z2) y(z2-x2) z(x2-y2) xyz, ↓ none  0.0000                    1.19      Gd |m| 7.01 to 7.02

Our DFT code, U-ramping in r²SCAN+U, polymorph S8 (some columns)
ramp step   1: up U = 0.0000 eV  F+E_penalty+E_count = -243798.05438391 eV  (n_scf = 28, accepted)
ramp step   2: up U = 0.2500 eV  F+E_penalty+E_count = -243797.97842500 eV  (n_scf = 9, accepted)
ramp step   3: up U = 0.5000 eV  F+E_penalty+E_count = -243797.90597499 eV  (n_scf = 9, accepted)
ramp step   4: up U = 1.0000 eV  F+E_penalty+E_count = -243797.77076582 eV  (n_scf = 11, accepted)
ramp step   5: up U = 1.5000 eV  F+E_penalty+E_count = -243797.64721070 eV  (n_scf = 10, accepted)
ramp step   6: up U = 2.2500 eV  F+E_penalty+E_count = -243797.48081175 eV  (n_scf = 11, accepted)
ramp step   7: up U = 3.0000 eV  F+E_penalty+E_count = -243797.33375571 eV  (n_scf = 11, accepted)
ramp step   8: up U = 3.7500 eV  F+E_penalty+E_count = -243797.20290110 eV  (n_scf = 10, accepted)
ramp step   9: up U = 3.8400 eV  F+E_penalty+E_count = -243797.18816088 eV  (n_scf = 8, accepted)

The routes to the ground state at that U, polymorph S8. Each is named for its start, which the run is free to leave. The fillings tried have the nominal charge's count of electrons, or one within an electron of it. Where none of them beat the state that the search began with, an element's lowest filling is that state's
route                          E (eV)         gap (eV)  moments (μB)
lowest of all                  -243797.18816  1.191     Gd +7.02,+7.02,+7.01,+7.02,+7.02,+7.01,+7.01,+7.02
each element's lowest filling  -243797.18816  1.191     Gd +7.02,+7.02,+7.01,+7.02,+7.02,+7.01,+7.01,+7.02
Our code's search              -243797.18816  1.191     Gd +7.02,+7.02,+7.01,+7.02,+7.02,+7.01,+7.01,+7.02
U-ramping                      -243797.18816  1.191     Gd +7.02,+7.02,+7.01,+7.02,+7.02,+7.01,+7.01,+7.02

The state that goes on, after relaxation of the cell and atoms in r²SCAN+U+D4, polymorph S8
state      atoms  volume (Å³ an atom)  space group  E (eV)         gap (eV)  moments (μB)
filling 1  56     24.559               Pm           -243804.93877  1.196     Gd +7.02,+7.02,+7.02,+7.02,+7.02,+7.01,+7.01,+7.01

The primitive cell to which the supercells and wavevectors below refer, and its spins, polymorph S8
a =   0.0001  -3.8249   0.0001  (Å; length 3.825)
b = -15.9814   0.0003   0.0145  (Å; length 15.981)
c =   0.4324   0.0005 -22.4992  (Å; length 22.503)
element  fractional position   moment (μB)
Gd       0.4997 0.5918 0.7805  +7.02
Gd       0.4993 0.8950 0.5356  +7.02
Gd       0.4996 0.8288 0.8641  +7.02
Gd       0.4993 0.6573 0.6110  +7.02
Gd       0.4994 0.5987 0.2793  +7.02
Gd       0.4995 0.9052 0.0328  +7.01
Gd       0.4992 0.8293 0.3660  +7.01
Gd       0.4994 0.6681 0.1112  +7.01

Collinear spin orders in r²SCAN+U, polymorph S8: the lowest 14 of 32, each against parallel spins in its own supercell (rows of the matrix on the primitive cell)
supercell    spins             above parallel (meV a primitive cell)  gap (eV)
100/010/001  uudduudd          -33.113                                1.21
100/010/001  udddduuu          -27.488                                1.22
100/010/001  uddduuud          -27.408                                1.21
100/010/001  uudduddd          -24.856                                1.22
100/010/001  uudddduu          -23.892                                1.21
100/010/001  udduduud          -23.527                                1.22
100/010/001  udududud          -22.930                                1.22
100/010/001  uuududud          -21.186                                1.21
200/010/001  dddduuduuududdud  -19.415                                1.22
100/010/001  uuuddudu          -19.396                                1.21
100/010/001  uuuduuud          -19.157                                1.20
110/020/001  dududddduuuuuuuu  -18.303                                1.21
200/010/001  uuuuduuudddddudd  -18.169                                1.22
200/010/001  uduududddudddduu  -17.238                                1.22

The order that is called the lowest from here on, polymorph S8
uudduudd in 100/010/001
By total energy a primitive cell, a run in another supercell lies below it, because the two supercells' parallel starts differ by more than its lead over that run. That can come from their k-meshes, or from a parallel start trapped in a higher state, which would flatter its supercell's orders, so this order may not be the lowest.







The lowest order after its own relaxation in r²SCAN+U+D4, polymorph S8
state         atoms  volume (Å³ an atom)  space group  E (eV)         gap (eV)  moments (μB)
lowest order  56     24.559               Pm           -243804.97192  1.208     Gd +7.03,+7.03,-7.02,-7.03,+7.03,+7.02,-7.02,-7.02



Our DFT code, the lowest of the runs with spin–orbit coupling, polymorph S8. Fully relativistic potentials give this energy a zero of its own
Magnetization: |M| = 0.0002 μB,  M = (+0.0000, +0.0000, -0.0002) μB
E sigma→0 (E₀):  -243291.566957 eV
--- Hubbard shell moments (per corrected site; Tr N in electrons; μ in μ_B) ---
  shell 0 (Gd): Tr N=7.0314  μ_S=(+1.5119, -0.0021, +6.7690)  μ_L=(+0.0034, -0.0000, +0.0146)  μ=(+1.5153, -0.0021, +6.7836)
  shell 1 (Gd): Tr N=7.0311  μ_S=(+1.5120, -0.0021, +6.7692)  μ_L=(+0.0032, -0.0000, +0.0144)  μ=(+1.5151, -0.0021, +6.7836)
  shell 2 (Gd): Tr N=7.0312  μ_S=(-1.5120, +0.0021, -6.7692)  μ_L=(-0.0034, +0.0000, -0.0148)  μ=(-1.5154, +0.0021, -6.7840)
  shell 3 (Gd): Tr N=7.0313  μ_S=(-1.5120, +0.0021, -6.7692)  μ_L=(-0.0032, +0.0000, -0.0148)  μ=(-1.5151, +0.0021, -6.7840)
  shell 4 (Gd): Tr N=7.0314  μ_S=(+1.5119, -0.0021, +6.7688)  μ_L=(+0.0033, -0.0000, +0.0144)  μ=(+1.5152, -0.0021, +6.7832)
  (the other shells' lines are left out)



Our DFT code, high-frequency dielectric tensor by linear response in HSE06, polymorph S8, and the hybrid's share of exact exchange
  6.658   -0.000    0.059
 -0.000    6.462   -0.001
  0.059   -0.001    7.361
3 / trace = 3 / 20.481 = 0.146
Our DFT code warned that the k-mesh looks too coarse for this response.

On the structure relaxed in r2SCAN+EpsX+D4, polymorph S8 (56 atoms, Pm, 24.434 Å³ an atom). The gaps are between the points of a coarse k-mesh, and so are upper limits
method and order                E (eV)         gap (eV)  net moment (μB)  moments (μB)
r2SCAN+EpsX+D4, lowest order    -243780.29797  1.938     0.0              Gd +7.02,+7.02,-7.01,-7.02,+7.02,+7.01,-7.01,-7.01
r2SCAN+EpsX+D4, parallel spins  -243780.26837  1.922     56.0             Gd +7.01,+7.01,+7.01,+7.01,+7.01,+7.01,+7.00,+7.01
HSE06+D4, lowest order          -243447.58529  1.624     0.0              Gd +7.00,+7.01,-7.00,-7.00,+7.00,+7.00,-7.00,-7.00

The lowest order's own cell after that relaxation, and its moments over 0.3 μB, polymorph S8
a =   0.0001  -3.8397  -0.0000  (Å; length 3.840)
b = -15.9265   0.0003   0.0222  (Å; length 15.927)
c =   0.4419  -0.0000 -22.3754  (Å; length 22.380)
element  fractional position   moment (μB)
Gd       0.4995 0.5917 0.7805  +7.02
Gd       0.4995 0.8944 0.5359  +7.02
Gd       0.4995 0.8285 0.8641  -7.01
Gd       0.4995 0.6565 0.6109  -7.01
Gd       0.4995 0.5991 0.2791  +7.01
Gd       0.4996 0.9052 0.0328  +7.01
Gd       0.4996 0.8290 0.3663  -7.01
Gd       0.4995 0.6680 0.1109  -7.01
